# The filling of voids for S2: Pd2SCl6

Its self-consistent runs, the preliminary ones and those for corrections included. Energies and band edges depend on the cutoff and k-points, and different programs and functionals share no zero
| Program | Functional | Cutoff (eV) | Cell | Å³/atom | k-points | Energy (eV) | Pressure (GPa) | Largest force (eV/Å) |
| --- | --- | --- | --- | --- | --- | --- | --- | --- |
| VASP | r2scan+rvv10 (spin) | 500 | Pd4S2Cl12H2 | 22.986 | 10 | −185.86301 |  | 1.2118 |
| VASP | r2scan+rvv10 | 600 | Pd4S2Cl12H2 | 22.414 | 14 | −186.13524 | −0.005 | 0.0063 |
| VASP | r2scan+rvv10 | 600 | Pd4S2Cl12H2 | 22.414 | 36 | −186.13521 | 0.085 | 0.0062 |
| VASP | r2scan+rvv10 | 600 | Pd4S2Cl12H2 | 22.399 | 26 | −186.13521 | −0.000 | 0.0039 |
| VASP | r2scan+rvv10 (spin) | 500 | H2Cl2 | 20.032 | 18 | −20.77009 |  | 0.0315 |
| VASP | r2scan+rvv10 | 600 | H2Cl2 | 17.994 | 12 | −20.79738 | 0.004 | 0.0020 |
| VASP | r2scan+rvv10 | 600 | H2Cl2 | 17.994 | 62 | −20.79758 | 0.026 | 0.0016 |
| VASP | r2scan+rvv10 (spin) | 500 | Pd4Cl12 | 22.965 | 8 | −163.39040 |  | 0.1350 |
| VASP | r2scan+rvv10 | 600 | Pd4Cl12 | 22.005 | 8 | −163.50914 | 0.008 | 0.0226 |
| VASP | r2scan+rvv10 | 600 | Pd4Cl12 | 22.005 | 34 | −163.50236 | 0.116 | 0.0258 |
| VASP | r2scan+rvv10 | 600 | Pd4Cl12 | 22.005 | 22 | −163.50600 | 0.112 | 0.0243 |
| VASP | r2scan+rvv10 (spin) | 500 | S8Cl8 | 29.700 | 7 | −112.47237 |  | 0.0661 |
| VASP | r2scan+rvv10 | 600 | S8Cl8 | 26.395 | 6 | −112.66416 | 0.005 | 0.0135 |
| VASP | r2scan+rvv10 | 600 | S8Cl8 | 26.395 | 20 | −112.66471 | 0.078 | 0.0139 |
| VASP | r2scan+rvv10 (spin) | 500 | Pd2S2Cl2 | 23.618 | 26 | −72.41233 |  | 0.1778 |
| VASP | r2scan+rvv10 | 600 | Pd2S2Cl2 | 20.806 | 26 | −72.57368 | −0.013 | 0.0114 |
| VASP | r2scan+rvv10 | 600 | Pd2S2Cl2 | 20.764 | 26 | −72.57364 | 0.024 | 0.0024 |
| VASP | r2scan+rvv10 | 600 | Pd2S2Cl2 | 20.764 | 100 | −72.57610 | 0.114 | 0.0068 |
| VASP | r2scan+rvv10 | 600 | Pd2S2Cl2 | 20.764 | 91 | −72.57614 | 0.126 | 0.0068 |
| VASP | r2scan+rvv10 | 600 | Pd4S2Cl12H2 | 22.399 | 26 | −186.13520 | 0.088 | 0.0031 |
